# Phonons of F2-1 in DFT: YScAl16Hg2O28

Calculated with VASP (r²SCAN+rVV10) and phonopy.

## The displacements

| Run | Atom | Displacement (Å) | Energy above the undisplaced cell (meV) | Restoring force over displacement (eV/Å²) | Electronic steps |
| --- | --- | --- | --- | --- | --- |
| 1 | O 1 | −0.0130 −0.0152 0.0000 | 4.62 | 23.163 | 10 |
| 2 | O 1 | −0.0149 0.0134 0.0000 | 4.03 | 20.710 | 10 |
| 3 | O 1 | −0.0108 0.0023 −0.0167 | 3.70 | 18.041 | 10 |
| 4 | O 3 | −0.0130 −0.0152 0.0000 | 1.57 | 8.293 | 10 |
| 5 | O 3 | −0.0149 0.0134 0.0000 | 1.94 | 10.416 | 10 |
| 6 | O 3 | −0.0108 0.0023 −0.0167 | 3.63 | 18.579 | 10 |
| 7 | O 5 | −0.0130 −0.0152 0.0000 | 4.37 | 22.383 | 10 |
| 8 | O 5 | −0.0149 0.0134 0.0000 | 3.66 | 19.517 | 10 |
| 9 | O 5 | −0.0108 0.0023 −0.0167 | 3.37 | 16.229 | 10 |
| 10 | O 7 | −0.0130 −0.0152 0.0000 | 2.87 | 14.778 | 10 |
| 11 | O 7 | −0.0149 0.0134 0.0000 | 3.85 | 19.603 | 10 |
| 12 | O 7 | −0.0108 0.0023 −0.0167 | 3.62 | 19.641 | 10 |
| 13 | O 9 | −0.0130 −0.0152 0.0000 | 3.82 | 18.625 | 10 |
| 14 | O 9 | −0.0149 0.0134 0.0000 | 5.09 | 26.516 | 10 |
| 15 | O 9 | −0.0108 0.0023 −0.0167 | 6.56 | 33.468 | 10 |
| 16 | O 11 | −0.0130 −0.0152 0.0000 | 4.48 | 21.555 | 10 |
| 17 | O 11 | −0.0149 0.0134 0.0000 | 4.17 | 21.236 | 10 |
| 18 | O 11 | −0.0108 0.0023 −0.0167 | 4.59 | 23.459 | 10 |
| 19 | O 13 | −0.0130 −0.0152 0.0000 | 3.03 | 14.695 | 10 |
| 20 | O 13 | −0.0149 0.0134 0.0000 | 3.88 | 18.689 | 10 |
| 21 | O 13 | −0.0108 0.0023 −0.0167 | 4.98 | 25.156 | 10 |
| 22 | O 15 | −0.0130 −0.0152 0.0000 | 4.80 | 23.982 | 10 |
| 23 | O 15 | −0.0149 0.0134 0.0000 | 3.79 | 18.457 | 10 |
| 24 | O 15 | −0.0108 0.0023 −0.0167 | 3.09 | 13.887 | 10 |
| 25 | O 17 | −0.0130 −0.0152 0.0000 | 3.92 | 19.174 | 10 |
| 26 | O 17 | −0.0149 0.0134 0.0000 | 5.23 | 26.004 | 10 |
| 27 | O 17 | −0.0108 0.0023 −0.0167 | 3.87 | 18.422 | 10 |
| 28 | O 19 | −0.0130 −0.0152 0.0000 | 2.79 | 14.133 | 10 |
| 29 | O 19 | −0.0149 0.0134 0.0000 | 3.30 | 16.104 | 10 |
| 30 | O 19 | −0.0108 0.0023 −0.0167 | 3.41 | 15.656 | 10 |
| 31 | O 21 | −0.0130 −0.0152 0.0000 | 1.76 | 13.009 | 10 |
| 32 | O 21 | −0.0149 0.0134 0.0000 | 1.40 | 11.851 | 10 |
| 33 | O 21 | −0.0108 0.0023 −0.0167 | 0.58 | 7.128 | 10 |
| 34 | O 23 | −0.0130 −0.0152 0.0000 | 3.03 | 13.520 | 10 |
| 35 | O 23 | −0.0149 0.0134 0.0000 | 2.76 | 14.574 | 10 |
| 36 | O 23 | −0.0108 0.0023 −0.0167 | 3.16 | 16.949 | 10 |
| 37 | O 25 | −0.0130 −0.0152 0.0000 | 3.82 | 18.994 | 10 |
| 38 | O 25 | −0.0149 0.0134 0.0000 | 3.62 | 18.233 | 10 |
| 39 | O 25 | −0.0108 0.0023 −0.0167 | 2.53 | 11.446 | 10 |
| 40 | O 27 | −0.0130 −0.0152 0.0000 | 3.19 | 15.558 | 10 |
| 41 | O 27 | −0.0149 0.0134 0.0000 | 4.17 | 21.735 | 10 |
| 42 | O 27 | −0.0108 0.0023 −0.0167 | 2.88 | 13.333 | 10 |
| 43 | O 29 | −0.0130 −0.0152 0.0000 | 5.03 | 24.724 | 10 |
| 44 | O 29 | −0.0149 0.0134 0.0000 | 4.27 | 20.403 | 10 |
| 45 | O 29 | −0.0108 0.0023 −0.0167 | 1.27 | 6.507 | 10 |
| 46 | O 31 | −0.0130 −0.0152 0.0000 | 1.36 | 8.159 | 10 |
| 47 | O 31 | −0.0149 0.0134 0.0000 | 3.01 | 7.241 | 10 |
| 48 | O 31 | −0.0108 0.0023 −0.0167 | 3.50 | 13.114 | 10 |
| 49 | O 33 | −0.0130 −0.0152 0.0000 | 3.08 | 15.364 | 10 |
| 50 | O 33 | −0.0149 0.0134 0.0000 | 3.84 | 19.330 | 10 |
| 51 | O 33 | −0.0108 0.0023 −0.0167 | 4.90 | 24.928 | 10 |
| 52 | O 35 | −0.0130 −0.0152 0.0000 | 4.55 | 23.044 | 10 |
| 53 | O 35 | −0.0149 0.0134 0.0000 | 3.60 | 18.694 | 10 |
| 54 | O 35 | −0.0108 0.0023 −0.0167 | 4.01 | 20.545 | 10 |
| 55 | O 37 | −0.0130 −0.0152 0.0000 | 5.78 | 29.415 | 10 |
| 56 | O 37 | −0.0149 0.0134 0.0000 | 4.62 | 22.609 | 10 |
| 57 | O 37 | −0.0108 0.0023 −0.0167 | 1.21 | 6.003 | 10 |
| 58 | O 39 | −0.0130 −0.0152 0.0000 | 4.38 | 22.208 | 10 |
| 59 | O 39 | −0.0149 0.0134 0.0000 | 3.36 | 17.033 | 10 |
| 60 | O 39 | −0.0108 0.0023 −0.0167 | 3.43 | 18.819 | 10 |
| 61 | O 41 | −0.0130 −0.0152 0.0000 | 3.55 | 17.099 | 10 |
| 62 | O 41 | −0.0149 0.0134 0.0000 | 3.93 | 18.022 | 10 |
| 63 | O 41 | −0.0108 0.0023 −0.0167 | 2.29 | 11.380 | 10 |
| 64 | O 43 | −0.0130 −0.0152 0.0000 | 4.42 | 23.391 | 10 |
| 65 | O 43 | −0.0149 0.0134 0.0000 | 4.44 | 22.278 | 10 |
| 66 | O 43 | −0.0108 0.0023 −0.0167 | 5.99 | 30.196 | 10 |
| 67 | O 45 | −0.0130 −0.0152 0.0000 | 2.27 | 7.199 | 10 |
| 68 | O 45 | −0.0149 0.0134 0.0000 | 1.75 | 8.086 | 10 |
| 69 | O 45 | −0.0108 0.0023 −0.0167 | 4.60 | 23.876 | 10 |
| 70 | O 47 | −0.0130 −0.0152 0.0000 | 3.31 | 17.995 | 10 |
| 71 | O 47 | −0.0149 0.0134 0.0000 | 3.00 | 15.224 | 10 |
| 72 | O 47 | −0.0108 0.0023 −0.0167 | 3.90 | 18.518 | 10 |
| 73 | O 49 | −0.0130 −0.0152 0.0000 | 2.98 | 15.044 | 10 |
| 74 | O 49 | −0.0149 0.0134 0.0000 | 3.39 | 16.218 | 10 |
| 75 | O 49 | −0.0108 0.0023 −0.0167 | 2.20 | 11.140 | 10 |
| 76 | O 51 | −0.0130 −0.0152 0.0000 | 3.47 | 17.850 | 10 |
| 77 | O 51 | −0.0149 0.0134 0.0000 | 5.34 | 26.031 | 10 |
| 78 | O 51 | −0.0108 0.0023 −0.0167 | 3.06 | 16.726 | 10 |
| 79 | O 53 | −0.0130 −0.0152 0.0000 | 4.43 | 23.529 | 10 |
| 80 | O 53 | −0.0149 0.0134 0.0000 | 4.35 | 21.532 | 10 |
| 81 | O 53 | −0.0108 0.0023 −0.0167 | 3.58 | 19.105 | 10 |
| 82 | O 55 | −0.0130 −0.0152 0.0000 | 3.98 | 20.690 | 10 |
| 83 | O 55 | −0.0149 0.0134 0.0000 | 4.11 | 19.193 | 10 |
| 84 | O 55 | −0.0108 0.0023 −0.0167 | 3.56 | 18.086 | 10 |
| 85 | Al 57 | −0.0130 −0.0152 0.0000 | 5.51 | 28.132 | 10 |
| 86 | Al 57 | −0.0149 0.0134 0.0000 | 6.38 | 32.113 | 10 |
| 87 | Al 57 | −0.0108 0.0023 −0.0167 | 7.42 | 36.036 | 10 |
| 88 | Al 59 | −0.0130 −0.0152 0.0000 | 4.09 | 20.666 | 10 |
| 89 | Al 59 | −0.0149 0.0134 0.0000 | 4.89 | 24.012 | 10 |
| 90 | Al 59 | −0.0108 0.0023 −0.0167 | 3.48 | 16.859 | 10 |
| 91 | Al 61 | −0.0130 −0.0152 0.0000 | 5.28 | 26.187 | 10 |
| 92 | Al 61 | −0.0149 0.0134 0.0000 | 4.71 | 23.605 | 10 |
| 93 | Al 61 | −0.0108 0.0023 −0.0167 | 4.12 | 21.376 | 10 |
| 94 | Al 63 | −0.0130 −0.0152 0.0000 | 5.57 | 27.578 | 10 |
| 95 | Al 63 | −0.0149 0.0134 0.0000 | 5.66 | 28.974 | 10 |
| 96 | Al 63 | −0.0108 0.0023 −0.0167 | 4.81 | 24.564 | 10 |
| 97 | Al 65 | −0.0130 −0.0152 0.0000 | 5.13 | 25.152 | 10 |
| 98 | Al 65 | −0.0149 0.0134 0.0000 | 5.19 | 25.196 | 10 |
| 99 | Al 65 | −0.0108 0.0023 −0.0167 | 3.89 | 19.135 | 10 |
| 100 | Al 67 | −0.0130 −0.0152 0.0000 | 4.10 | 21.015 | 10 |
| 101 | Al 67 | −0.0149 0.0134 0.0000 | 4.11 | 21.299 | 10 |
| 102 | Al 67 | −0.0108 0.0023 −0.0167 | 4.14 | 20.425 | 10 |
| 103 | Al 69 | −0.0130 −0.0152 0.0000 | 5.48 | 27.812 | 10 |
| 104 | Al 69 | −0.0149 0.0134 0.0000 | 4.46 | 22.022 | 10 |
| 105 | Al 69 | −0.0108 0.0023 −0.0167 | 4.22 | 21.628 | 10 |
| 106 | Al 71 | −0.0130 −0.0152 0.0000 | 3.98 | 20.475 | 10 |
| 107 | Al 71 | −0.0149 0.0134 0.0000 | 5.45 | 26.417 | 10 |
| 108 | Al 71 | −0.0108 0.0023 −0.0167 | 4.60 | 22.661 | 10 |
| 109 | Al 73 | −0.0130 −0.0152 0.0000 | 5.26 | 25.877 | 12 |
| 110 | Al 73 | −0.0149 0.0134 0.0000 | 4.70 | 23.580 | 10 |
| 111 | Al 73 | −0.0108 0.0023 −0.0167 | 4.35 | 21.435 | 10 |
| 112 | Al 75 | −0.0130 −0.0152 0.0000 | 6.11 | 31.075 | 10 |
| 113 | Al 75 | −0.0149 0.0134 0.0000 | 5.30 | 27.686 | 10 |
| 114 | Al 75 | −0.0108 0.0023 −0.0167 | 5.65 | 25.684 | 10 |
| 115 | Al 77 | −0.0130 −0.0152 0.0000 | 4.34 | 22.035 | 10 |
| 116 | Al 77 | −0.0149 0.0134 0.0000 | 3.52 | 18.210 | 10 |
| 117 | Al 77 | −0.0108 0.0023 −0.0167 | 3.68 | 21.119 | 10 |
| 118 | Al 79 | −0.0130 −0.0152 0.0000 | 4.24 | 21.190 | 10 |
| 119 | Al 79 | −0.0149 0.0134 0.0000 | 5.17 | 25.609 | 10 |
| 120 | Al 79 | −0.0108 0.0023 −0.0167 | 3.25 | 15.722 | 10 |
| 121 | Al 81 | −0.0130 −0.0152 0.0000 | 6.84 | 33.248 | 10 |
| 122 | Al 81 | −0.0149 0.0134 0.0000 | 4.86 | 24.462 | 10 |
| 123 | Al 81 | −0.0108 0.0023 −0.0167 | 5.42 | 24.686 | 10 |
| 124 | Al 83 | −0.0130 −0.0152 0.0000 | 4.03 | 19.411 | 10 |
| 125 | Al 83 | −0.0149 0.0134 0.0000 | 4.95 | 25.036 | 10 |
| 126 | Al 83 | −0.0108 0.0023 −0.0167 | 3.83 | 18.897 | 10 |
| 127 | Al 85 | −0.0130 −0.0152 0.0000 | 6.19 | 30.285 | 10 |
| 128 | Al 85 | −0.0149 0.0134 0.0000 | 4.09 | 20.712 | 10 |
| 129 | Al 85 | −0.0108 0.0023 −0.0167 | 3.91 | 19.880 | 10 |
| 130 | Al 87 | −0.0130 −0.0152 0.0000 | 4.90 | 23.458 | 10 |
| 131 | Al 87 | −0.0149 0.0134 0.0000 | 6.21 | 31.602 | 10 |
| 132 | Al 87 | −0.0108 0.0023 −0.0167 | 5.19 | 25.985 | 10 |
| 133 | Sc 89 | −0.0130 −0.0152 0.0000 | 3.36 | 14.861 | 10 |
| 134 | Sc 89 | −0.0149 0.0134 0.0000 | 2.30 | 13.729 | 10 |
| 135 | Sc 89 | −0.0108 0.0023 −0.0167 | 2.11 | 16.103 | 10 |
| 136 | Y 91 | −0.0130 −0.0152 0.0000 | 2.04 | 11.229 | 10 |
| 137 | Y 91 | −0.0149 0.0134 0.0000 | 2.56 | 10.219 | 10 |
| 138 | Y 91 | −0.0108 0.0023 −0.0167 | 3.24 | 13.409 | 10 |
| 139 | Hg 93 | −0.0130 −0.0152 0.0000 | 3.12 | 13.243 | 10 |
| 140 | Hg 93 | −0.0149 0.0134 0.0000 | 0.82 | 4.184 | 10 |
| 141 | Hg 93 | −0.0108 0.0023 −0.0167 | 0.96 | 3.166 | 10 |
| 142 | Hg 95 | −0.0130 −0.0152 0.0000 | 3.17 | 16.004 | 10 |
| 143 | Hg 95 | −0.0149 0.0134 0.0000 | 1.75 | 9.915 | 12 |
| 144 | Hg 95 | −0.0108 0.0023 −0.0167 | 0.73 | 3.226 | 10 |
| 145 | O 1 | 0.0130 0.0152 −0.0000 | 4.87 | 24.218 | 10 |
| 146 | O 1 | 0.0149 −0.0134 −0.0000 | 4.22 | 20.495 | 10 |
| 147 | O 1 | 0.0108 −0.0023 0.0167 | 3.68 | 18.789 | 10 |
| 148 | O 3 | 0.0130 0.0152 −0.0000 | 1.75 | 8.340 | 10 |
| 149 | O 3 | 0.0149 −0.0134 −0.0000 | 2.22 | 10.359 | 10 |
| 150 | O 3 | 0.0108 −0.0023 0.0167 | 3.99 | 19.539 | 10 |
| 151 | O 5 | 0.0130 0.0152 −0.0000 | 4.39 | 21.365 | 10 |
| 152 | O 5 | 0.0149 −0.0134 −0.0000 | 4.12 | 19.421 | 10 |
| 153 | O 5 | 0.0108 −0.0023 0.0167 | 3.33 | 17.266 | 10 |
| 154 | O 7 | 0.0130 0.0152 −0.0000 | 3.12 | 15.160 | 10 |
| 155 | O 7 | 0.0149 −0.0134 −0.0000 | 3.91 | 19.158 | 10 |
| 156 | O 7 | 0.0108 −0.0023 0.0167 | 4.11 | 18.983 | 10 |
| 157 | O 9 | 0.0130 0.0152 −0.0000 | 3.74 | 19.155 | 12 |
| 158 | O 9 | 0.0149 −0.0134 −0.0000 | 5.51 | 26.424 | 10 |
| 159 | O 9 | 0.0108 −0.0023 0.0167 | 6.58 | 32.271 | 10 |
| 160 | O 11 | 0.0130 0.0152 −0.0000 | 4.23 | 21.953 | 10 |
| 161 | O 11 | 0.0149 −0.0134 −0.0000 | 4.24 | 20.799 | 10 |
| 162 | O 11 | 0.0108 −0.0023 0.0167 | 4.68 | 22.843 | 10 |
| 163 | O 13 | 0.0130 0.0152 −0.0000 | 2.78 | 14.378 | 10 |
| 164 | O 13 | 0.0149 −0.0134 −0.0000 | 3.66 | 18.933 | 10 |
| 165 | O 13 | 0.0108 −0.0023 0.0167 | 5.20 | 25.743 | 10 |
| 166 | O 15 | 0.0130 0.0152 −0.0000 | 5.02 | 25.117 | 10 |
| 167 | O 15 | 0.0149 −0.0134 −0.0000 | 3.71 | 18.994 | 10 |
| 168 | O 15 | 0.0108 −0.0023 0.0167 | 2.58 | 14.404 | 10 |
| 169 | O 17 | 0.0130 0.0152 −0.0000 | 3.94 | 20.060 | 10 |
| 170 | O 17 | 0.0149 −0.0134 −0.0000 | 5.21 | 26.150 | 10 |
| 171 | O 17 | 0.0108 −0.0023 0.0167 | 3.63 | 19.039 | 10 |
| 172 | O 19 | 0.0130 0.0152 −0.0000 | 2.80 | 13.872 | 10 |
| 173 | O 19 | 0.0149 −0.0134 −0.0000 | 3.16 | 16.205 | 10 |
| 174 | O 19 | 0.0108 −0.0023 0.0167 | 3.02 | 16.496 | 10 |
| 175 | O 21 | 0.0130 0.0152 −0.0000 | 3.51 | 13.322 | 10 |
| 176 | O 21 | 0.0149 −0.0134 −0.0000 | 3.35 | 11.909 | 10 |
| 177 | O 21 | 0.0108 −0.0023 0.0167 | 2.23 | 6.933 | 10 |
| 178 | O 23 | 0.0130 0.0152 −0.0000 | 2.34 | 13.324 | 10 |
| 179 | O 23 | 0.0149 −0.0134 −0.0000 | 3.07 | 14.564 | 10 |
| 180 | O 23 | 0.0108 −0.0023 0.0167 | 3.67 | 17.215 | 10 |
| 181 | O 25 | 0.0130 0.0152 −0.0000 | 3.95 | 19.809 | 10 |
| 182 | O 25 | 0.0149 −0.0134 −0.0000 | 3.72 | 18.469 | 10 |
| 183 | O 25 | 0.0108 −0.0023 0.0167 | 1.93 | 10.834 | 10 |
| 184 | O 27 | 0.0130 0.0152 −0.0000 | 2.96 | 15.158 | 10 |
| 185 | O 27 | 0.0149 −0.0134 −0.0000 | 4.50 | 21.591 | 10 |
| 186 | O 27 | 0.0108 −0.0023 0.0167 | 2.60 | 14.015 | 10 |
| 187 | O 29 | 0.0130 0.0152 −0.0000 | 5.20 | 26.372 | 10 |
| 188 | O 29 | 0.0149 −0.0134 −0.0000 | 4.06 | 21.187 | 10 |
| 189 | O 29 | 0.0108 −0.0023 0.0167 | 1.33 | 6.481 | 10 |
| 190 | O 31 | 0.0130 0.0152 −0.0000 | 1.96 | 8.422 | 10 |
| 191 | O 31 | 0.0149 −0.0134 −0.0000 | −0.06 | 7.465 | 10 |
| 192 | O 31 | 0.0108 −0.0023 0.0167 | 1.81 | 13.394 | 10 |
| 193 | O 33 | 0.0130 0.0152 −0.0000 | 3.00 | 15.009 | 10 |
| 194 | O 33 | 0.0149 −0.0134 −0.0000 | 3.93 | 19.488 | 10 |
| 195 | O 33 | 0.0108 −0.0023 0.0167 | 5.15 | 25.315 | 10 |
| 196 | O 35 | 0.0130 0.0152 −0.0000 | 4.86 | 23.952 | 10 |
| 197 | O 35 | 0.0149 −0.0134 −0.0000 | 3.90 | 18.759 | 10 |
| 198 | O 35 | 0.0108 −0.0023 0.0167 | 4.03 | 19.585 | 10 |
| 199 | O 37 | 0.0130 0.0152 −0.0000 | 6.29 | 30.832 | 10 |
| 200 | O 37 | 0.0149 −0.0134 −0.0000 | 4.53 | 23.102 | 10 |
| 201 | O 37 | 0.0108 −0.0023 0.0167 | 1.19 | 6.010 | 10 |
| 202 | O 39 | 0.0130 0.0152 −0.0000 | 4.73 | 23.278 | 10 |
| 203 | O 39 | 0.0149 −0.0134 −0.0000 | 3.48 | 17.128 | 10 |
| 204 | O 39 | 0.0108 −0.0023 0.0167 | 3.94 | 18.054 | 10 |
| 205 | O 41 | 0.0130 0.0152 −0.0000 | 3.20 | 16.659 | 10 |
| 206 | O 41 | 0.0149 −0.0134 −0.0000 | 3.25 | 17.895 | 10 |
| 207 | O 41 | 0.0108 −0.0023 0.0167 | 2.21 | 11.130 | 10 |
| 208 | O 43 | 0.0130 0.0152 −0.0000 | 5.15 | 24.294 | 10 |
| 209 | O 43 | 0.0149 −0.0134 −0.0000 | 4.47 | 22.243 | 10 |
| 210 | O 43 | 0.0108 −0.0023 0.0167 | 5.84 | 28.896 | 10 |
| 211 | O 45 | 0.0130 0.0152 −0.0000 | 0.55 | 6.907 | 10 |
| 212 | O 45 | 0.0149 −0.0134 −0.0000 | 1.44 | 7.884 | 10 |
| 213 | O 45 | 0.0108 −0.0023 0.0167 | 5.02 | 24.263 | 10 |
| 214 | O 47 | 0.0130 0.0152 −0.0000 | 3.80 | 17.543 | 10 |
| 215 | O 47 | 0.0149 −0.0134 −0.0000 | 3.07 | 15.139 | 10 |
| 216 | O 47 | 0.0108 −0.0023 0.0167 | 3.55 | 18.753 | 10 |
| 217 | O 49 | 0.0130 0.0152 −0.0000 | 3.10 | 15.321 | 10 |
| 218 | O 49 | 0.0149 −0.0134 −0.0000 | 3.15 | 16.476 | 10 |
| 219 | O 49 | 0.0108 −0.0023 0.0167 | 2.31 | 11.402 | 10 |
| 220 | O 51 | 0.0130 0.0152 −0.0000 | 3.73 | 18.101 | 10 |
| 221 | O 51 | 0.0149 −0.0134 −0.0000 | 5.23 | 26.706 | 10 |
| 222 | O 51 | 0.0108 −0.0023 0.0167 | 3.64 | 16.742 | 10 |
| 223 | O 53 | 0.0130 0.0152 −0.0000 | 5.19 | 24.452 | 10 |
| 224 | O 53 | 0.0149 −0.0134 −0.0000 | 4.24 | 21.363 | 10 |
| 225 | O 53 | 0.0108 −0.0023 0.0167 | 3.86 | 18.073 | 10 |
| 226 | O 55 | 0.0130 0.0152 −0.0000 | 4.47 | 21.532 | 10 |
| 227 | O 55 | 0.0149 −0.0134 −0.0000 | 3.68 | 19.747 | 10 |
| 228 | O 55 | 0.0108 −0.0023 0.0167 | 3.55 | 17.454 | 10 |
| 229 | Al 57 | 0.0130 0.0152 −0.0000 | 5.34 | 26.137 | 10 |
| 230 | Al 57 | 0.0149 −0.0134 −0.0000 | 6.34 | 31.496 | 10 |
| 231 | Al 57 | 0.0108 −0.0023 0.0167 | 7.16 | 36.946 | 10 |
| 232 | Al 59 | 0.0130 0.0152 −0.0000 | 4.15 | 20.586 | 10 |
| 233 | Al 59 | 0.0149 −0.0134 −0.0000 | 4.66 | 23.752 | 10 |
| 234 | Al 59 | 0.0108 −0.0023 0.0167 | 3.22 | 16.614 | 10 |
| 235 | Al 61 | 0.0130 0.0152 −0.0000 | 5.37 | 26.891 | 10 |
| 236 | Al 61 | 0.0149 −0.0134 −0.0000 | 4.76 | 23.638 | 10 |
| 237 | Al 61 | 0.0108 −0.0023 0.0167 | 4.34 | 20.923 | 10 |
| 238 | Al 63 | 0.0130 0.0152 −0.0000 | 5.31 | 26.770 | 10 |
| 239 | Al 63 | 0.0149 −0.0134 −0.0000 | 5.95 | 29.041 | 10 |
| 240 | Al 63 | 0.0108 −0.0023 0.0167 | 4.96 | 24.266 | 10 |
| 241 | Al 65 | 0.0130 0.0152 −0.0000 | 4.79 | 24.435 | 10 |
| 242 | Al 65 | 0.0149 −0.0134 −0.0000 | 4.91 | 25.247 | 10 |
| 243 | Al 65 | 0.0108 −0.0023 0.0167 | 3.73 | 18.926 | 10 |
| 244 | Al 67 | 0.0130 0.0152 −0.0000 | 4.13 | 20.121 | 10 |
| 245 | Al 67 | 0.0149 −0.0134 −0.0000 | 4.32 | 20.854 | 10 |
| 246 | Al 67 | 0.0108 −0.0023 0.0167 | 4.08 | 20.642 | 10 |
| 247 | Al 69 | 0.0130 0.0152 −0.0000 | 5.54 | 27.214 | 10 |
| 248 | Al 69 | 0.0149 −0.0134 −0.0000 | 4.31 | 21.774 | 10 |
| 249 | Al 69 | 0.0108 −0.0023 0.0167 | 4.51 | 22.031 | 10 |
| 250 | Al 71 | 0.0130 0.0152 −0.0000 | 4.25 | 20.734 | 10 |
| 251 | Al 71 | 0.0149 −0.0134 −0.0000 | 5.09 | 26.228 | 10 |
| 252 | Al 71 | 0.0108 −0.0023 0.0167 | 4.44 | 22.558 | 10 |
| 253 | Al 73 | 0.0130 0.0152 −0.0000 | 4.92 | 24.945 | 10 |
| 254 | Al 73 | 0.0149 −0.0134 −0.0000 | 4.63 | 23.068 | 10 |
| 255 | Al 73 | 0.0108 −0.0023 0.0167 | 4.28 | 21.726 | 10 |
| 256 | Al 75 | 0.0130 0.0152 −0.0000 | 5.96 | 29.217 | 10 |
| 257 | Al 75 | 0.0149 −0.0134 −0.0000 | 5.69 | 27.200 | 10 |
| 258 | Al 75 | 0.0108 −0.0023 0.0167 | 4.93 | 27.161 | 10 |
| 259 | Al 77 | 0.0130 0.0152 −0.0000 | 4.33 | 21.249 | 10 |
| 260 | Al 77 | 0.0149 −0.0134 −0.0000 | 3.68 | 17.840 | 10 |
| 261 | Al 77 | 0.0108 −0.0023 0.0167 | 4.83 | 21.435 | 10 |
| 262 | Al 79 | 0.0130 0.0152 −0.0000 | 4.23 | 21.210 | 10 |
| 263 | Al 79 | 0.0149 −0.0134 −0.0000 | 5.10 | 25.717 | 10 |
| 264 | Al 79 | 0.0108 −0.0023 0.0167 | 3.10 | 16.091 | 10 |
| 265 | Al 81 | 0.0130 0.0152 −0.0000 | 6.33 | 32.616 | 10 |
| 266 | Al 81 | 0.0149 −0.0134 −0.0000 | 4.89 | 24.267 | 10 |
| 267 | Al 81 | 0.0108 −0.0023 0.0167 | 4.25 | 23.640 | 10 |
| 268 | Al 83 | 0.0130 0.0152 −0.0000 | 3.71 | 19.309 | 10 |
| 269 | Al 83 | 0.0149 −0.0134 −0.0000 | 5.12 | 25.232 | 10 |
| 270 | Al 83 | 0.0108 −0.0023 0.0167 | 3.63 | 18.446 | 10 |
| 271 | Al 85 | 0.0130 0.0152 −0.0000 | 5.79 | 29.574 | 10 |
| 272 | Al 85 | 0.0149 −0.0134 −0.0000 | 4.26 | 20.950 | 10 |
| 273 | Al 85 | 0.0108 −0.0023 0.0167 | 4.01 | 19.709 | 10 |
| 274 | Al 87 | 0.0130 0.0152 −0.0000 | 4.29 | 22.504 | 10 |
| 275 | Al 87 | 0.0149 −0.0134 −0.0000 | 6.42 | 31.512 | 10 |
| 276 | Al 87 | 0.0108 −0.0023 0.0167 | 5.16 | 25.780 | 10 |
| 277 | Sc 89 | 0.0130 0.0152 −0.0000 | 2.52 | 14.526 | 10 |
| 278 | Sc 89 | 0.0149 −0.0134 −0.0000 | 3.20 | 13.790 | 10 |
| 279 | Sc 89 | 0.0108 −0.0023 0.0167 | 4.22 | 15.553 | 10 |
| 280 | Y 91 | 0.0130 0.0152 −0.0000 | 2.46 | 11.278 | 10 |
| 281 | Y 91 | 0.0149 −0.0134 −0.0000 | 1.55 | 10.349 | 10 |
| 282 | Y 91 | 0.0108 −0.0023 0.0167 | 2.06 | 13.064 | 10 |
| 283 | Hg 93 | 0.0130 0.0152 −0.0000 | 2.17 | 13.206 | 10 |
| 284 | Hg 93 | 0.0149 −0.0134 −0.0000 | 0.89 | 4.324 | 10 |
| 285 | Hg 93 | 0.0108 −0.0023 0.0167 | 0.33 | 3.224 | 10 |
| 286 | Hg 95 | 0.0130 0.0152 −0.0000 | 3.24 | 15.987 | 10 |
| 287 | Hg 95 | 0.0149 −0.0134 −0.0000 | 2.25 | 10.008 | 10 |
| 288 | Hg 95 | 0.0108 −0.0023 0.0167 | 0.56 | 3.199 | 10 |

## The run that the report quotes

```
DAV:   4    -0.110125259300E+04   -0.19937E-03   -0.64917E-02  1368   0.125E+00    0.107E+00
DAV:   5    -0.110124831116E+04    0.42818E-02   -0.19498E-02  1336   0.599E-01    0.379E-01
DAV:   6    -0.110124839790E+04   -0.86743E-04   -0.44117E-03  1312   0.263E-01    0.292E-01
DAV:   7    -0.110124829471E+04    0.10319E-03   -0.61880E-04  1320   0.120E-01    0.802E-02
DAV:   8    -0.110124826341E+04    0.31294E-04   -0.13115E-04  1336   0.504E-02    0.394E-02
DAV:   9    -0.110124824851E+04    0.14904E-04   -0.37130E-05  1152   0.212E-02    0.153E-02
DAV:  10    -0.110124824679E+04    0.17214E-05   -0.65361E-06   632   0.198E-02
   1 F= -.11012482E+04 E0= -.11012482E+04  d E =-.838904E-34
```

```
  FREE ENERGIE OF THE ION-ELECTRON SYSTEM (eV)
  ---------------------------------------------------
  free  energy   TOTEN  =     -1101.24824679 eV

  energy  without entropy=    -1101.24824679  energy(sigma->0) =    -1101.24824679
 POSITION                                       TOTAL-FORCE (eV/Angst)
 -----------------------------------------------------------------------------------
     -3.96843      2.42224     -1.13908        -0.003297     -0.000460      0.005965
    -11.17328      2.42007     -1.12771        -0.002736      0.022392      0.005914
    -12.96973     -0.04241     -3.86607        -0.016433      0.008301     -0.273507
     -5.76488     -0.04024     -3.87744        -0.006878      0.000683      0.002908
    -11.39552     -0.28665     -8.49708        -0.012460      0.004285      0.014305
    -12.34501      7.06478     -8.49294        -0.014167     -0.005441      0.028511
    -13.09637     -0.04497     -6.62290        -0.005878     -0.004101      0.000084
     -5.89152     -0.04281     -6.63427        -0.009081     -0.003475     -0.007005
    -11.64551     -0.28284     -1.23915        -0.278907      0.064142     -0.192090
     -4.44066     -0.28067     -1.25052        -0.008260      0.007825     -0.004216
    -14.53245      4.68402     -6.68218         0.000840      0.008333     -0.001450
    -13.58296     -2.66740     -6.68631         0.003839      0.014090      0.004410
    -15.09039      6.17648     -8.77807         0.007242      0.000056     -0.011135
    -14.14090     -1.17494     -8.78221         0.012665     -0.002099     -0.004561
     -1.94573      0.54134     -1.26947         0.008766      0.001043      0.005514
     -9.15059      0.53917     -1.25809         0.020422      0.002836      0.007835
     -9.65171     -2.19849     -1.19240         0.012837     -0.011393      0.006133
    -10.60121      5.15293     -1.18827        -0.000026      0.002823      0.005415
     -9.52023     -2.09585     -8.38754         0.000703      0.001728      0.015547
    -10.46973      5.25558     -8.38341         0.006071     -0.007314      0.016496
    -10.21006     -4.97008     -4.26402        -0.064799     -0.001950     -0.006170
    -11.15956      2.38134     -4.25989        -0.075561     -0.004467     -0.008318
     -8.96909      0.60383     -8.62827         0.002670      0.018141     -0.016576
    -16.17394      0.60166     -8.61690         0.018173      0.012787     -0.001714
    -11.17964     -1.85788     -6.48078        -0.010506      0.003536      0.025321
    -12.12913      5.49354     -6.47665        -0.001684     -0.001680      0.024908
    -12.01638     -3.10767     -8.62016        -0.008227      0.013252      0.013439
    -12.96588      4.24376     -8.61603        -0.003833      0.006310      0.017096
     -7.06480     -1.23513     -1.72340         0.014223     -0.005840     -0.011246
     -8.01430      6.11629     -1.71927        -0.023359     -0.012716     -0.041425
     -6.87168      4.22070     -3.87125         0.047131     -0.045846      0.008532
     -5.92219     -3.13072     -3.87538         0.050163     -0.065949      0.013852
    -15.68082      3.56696     -8.62372         0.002279      0.004266     -0.001551
     -8.47597      3.56912     -8.63509        -0.000289      0.002066     -0.004579
     -9.04934     -3.63571     -6.29036        -0.006324      0.004897      0.004166
     -9.99883      3.71572     -6.28623        -0.007444      0.003052      0.002966
     -7.70588     -3.96563     -1.72355         0.003855     -0.013269     -0.004381
     -8.65537      3.38579     -1.71942         0.002997     -0.006536     -0.005495
    -11.69931     -4.64166     -6.62268        -0.008422      0.001336     -0.007127
    -12.64880      2.70976     -6.61855        -0.006365     -0.004442     -0.005110
    -18.32851      2.57102     -8.61202         0.014019      0.010372      0.006432
    -11.12366      2.57318     -8.62340         0.017786     -0.006232     -0.009267
     -5.95163      4.25602     -1.25829        -0.018727     -0.025706     -0.000444
     -5.00214     -3.09541     -1.26242        -0.017174     -0.010619     -0.000703
    -15.79522      1.56038     -3.94536         0.044939      0.022677     -0.019766
     -8.59037      1.56254     -3.95673         0.033649      0.028875     -0.027086
    -13.71080      1.42427     -8.55117        -0.006871     -0.009800      0.021375
     -6.50595      1.42644     -8.56255        -0.019037     -0.008675      0.019415
    -15.10969      1.96089     -6.37017         0.006971     -0.008122      0.002342
     -7.90484      1.96306     -6.38155         0.001098     -0.005854     -0.002916
     -6.59091      1.62136     -1.86673         0.001332     -0.011680     -0.021953
    -13.79576      1.61920     -1.85536        -0.049103      0.026602     -0.059894
     -8.43041     -0.87784     -6.45981        -0.010762     -0.012236     -0.008548
    -15.63526     -0.88000     -6.44844        -0.005290     -0.014124     -0.002942
    -17.76655      0.91535     -6.38156         0.007716     -0.017554      0.001191
    -10.56170      0.91752     -6.39293         0.001043     -0.017960     -0.005041
    -13.09201      0.01457     -2.15013         0.389278     -0.115570      0.606525
     -5.87638      0.01444     -2.14481        -0.005440      0.000279      0.012822
     -3.44593      0.92866     -0.16914         0.000482     -0.002956      0.008113
    -10.65078      0.92650     -0.15777        -0.037745     -0.032003     -0.026312
    -12.60645     -1.52107     -7.86788        -0.001832     -0.001290     -0.016841
    -13.55594      5.83035     -7.86374         0.003485      0.007404     -0.015145
     -8.06390     -2.49828     -7.23899        -0.002531      0.004810     -0.003500
     -9.01340      4.85315     -7.23486        -0.006838      0.007262     -0.005118
    -11.23590     -1.81995     -0.41988        -0.020624      0.049524     -0.035906
     -4.03105     -1.81778     -0.43125         0.011681     -0.001408     -0.002172
     -8.44754     -0.96423     -0.49778        -0.019161      0.005329      0.005868
     -1.24269     -0.96206     -0.50915        -0.001346      0.001058      0.017123
    -10.54678     -3.41775     -7.31531         0.005586     -0.016997     -0.015495
    -11.49627      3.93367     -7.31118         0.000726     -0.001071     -0.010755
    -14.18721      3.06107     -7.66448        -0.001738     -0.007026     -0.006160
    -13.23772     -4.29035     -7.66862         0.004998     -0.016896     -0.002991
     -9.03148     -3.73049     -0.48003        -0.003577      0.009457      0.000363
     -9.98097      3.62093     -0.47590        -0.002597     -0.003412      0.000349
     -7.39811      4.51518     -2.20772         0.002287      0.000292      0.054901
     -6.44861     -2.83624     -2.21186        -0.010588      0.008447      0.037898
     -8.71451     -5.20569     -5.44207        -0.010346      0.003572     -0.036435
     -9.66400      2.14573     -5.43794         0.001042      0.000400     -0.029029
    -11.05205     -6.10376     -7.60336         0.008312     -0.001382     -0.016139
    -12.00154      1.24766     -7.59923         0.002883      0.001339     -0.002001
     -7.42882     -5.60808     -2.21941        -0.018011      0.032090      0.037218
     -8.37832      1.74334     -2.21528         0.000275      0.005130      0.034065
     -5.66720      2.59653     -0.56430         0.001077      0.015059      0.001341
     -4.71770     -4.75489     -0.56843         0.024709     -0.019976      0.010220
     -7.54151      0.43634     -7.30556         0.006624      0.007409     -0.004818
    -14.74636      0.43418     -7.29419        -0.006543      0.008099     -0.013782
    -10.03823     -0.58096     -7.19811         0.009859      0.012835     -0.001537
    -17.24308     -0.58312     -7.18674        -0.000659      0.018622     -0.010503
    -12.71514     -1.56915     -5.12032         0.008305     -0.006627     -0.096847
     -5.51029     -1.56698     -5.13169        -0.004228      0.032436     -0.064310
     -6.18732      2.03149     -4.65765         0.015358     -0.028580      0.020631
    -13.39217      2.02933     -4.64628         0.013095      0.021448     -0.013444
     -9.76389     -0.44805     -3.75972         0.013261      0.019349      0.023128
    -10.71339      6.90337     -3.75559         0.008965      0.017245      0.011366
    -10.11058     -2.99156     -3.65933        -0.010689      0.008844      0.016707
    -11.06008      4.35986     -3.65520        -0.009326      0.006287      0.016747
 -----------------------------------------------------------------------------------
    total drift:                               -0.002314     -0.005073     -0.001171
```

## Frequencies at the wave vectors that the supercell holds, in THz

(0.500, 0.500, 0.500): 0.59 1.37 1.64 1.68 2.00 3.47 3.62 3.79 4.29 4.42 4.74 4.95 5.09 5.32 5.46 5.49 5.70 5.80 5.94 6.04 6.18 6.38 6.59 6.70 7.03 7.13 7.25 7.47 7.58 7.73 7.76 8.02 8.22 8.48 8.71 8.73 8.91 9.09 9.13 9.34 9.41 9.46 9.62 9.69 9.83 9.91 10.13 10.33 10.39 10.52 10.62 10.72 10.89 11.04 11.17 11.28 11.50 11.53 11.71 11.88 11.95 12.04 12.27 12.36 12.48 12.58 12.69 12.81 12.93 13.17 13.31 13.61 13.68 13.79 13.96 14.14 14.15 14.38 14.52 14.61 14.84 14.86 14.99 15.24 15.39 15.51 15.59 15.77 15.99 16.14 16.35 16.43 16.49 16.75 16.81 17.02 17.36 17.39 17.51 17.72 17.95 18.07 18.19 18.27 18.41 18.72 18.80 18.94 19.19 19.28 19.43 19.81 19.86 19.95 20.10 20.21 20.49 20.63 20.92 20.99 21.19 21.26 21.74 21.77 21.93 22.29 22.42 22.56 22.66 22.98 23.06 23.20 23.59 23.79 24.00 24.29 24.51 24.84 24.96 25.37 25.98 26.07 26.83 27.93

Further known sources of error: the phonons' missing dipole–dipole term.
